# Phonons of SnBr4 in DFT: Li4Fe2SnBr14

Calculated with VASP (r²SCAN+rVV10) and phonopy.

## The displacements

| Run | Atom | Displacement (Å) | Energy above the undisplaced cell (meV) | Restoring force over displacement (eV/Å²) | Electronic steps |
| --- | --- | --- | --- | --- | --- |
| 1 | Br 1 | 0.0166 0.0112 0.0000 | 1.21 | 5.107 | 15 |
| 2 | Br 1 | −0.0166 0.0112 −0.0000 | 0.12 | 1.114 | 17 |
| 3 | Br 1 | −0.0035 0.0111 0.0163 | 0.59 | 3.102 | 16 |
| 4 | Br 9 | 0.0166 0.0112 0.0000 | 0.82 | 4.070 | 17 |
| 5 | Br 9 | −0.0166 0.0112 −0.0000 | 0.84 | 4.107 | 12 |
| 6 | Br 9 | −0.0035 0.0111 0.0163 | 0.99 | 4.077 | 18 |
| 7 | Br 17 | 0.0166 0.0112 0.0000 | 0.51 | 2.449 | 12 |
| 8 | Br 17 | −0.0166 0.0112 −0.0000 | 1.49 | 6.533 | 13 |
| 9 | Br 17 | −0.0035 0.0111 0.0163 | 0.55 | 2.426 | 18 |
| 10 | Br 25 | 0.0166 0.0112 0.0000 | 2.13 | 11.870 | 15 |
| 11 | Br 25 | −0.0166 0.0112 −0.0000 | 0.82 | 3.093 | 13 |
| 12 | Br 25 | −0.0035 0.0111 0.0163 | 0.28 | 1.087 | 12 |
| 13 | Sn 33 | 0.0166 0.0112 0.0000 | 3.27 | 15.866 | 14 |
| 14 | Sn 33 | −0.0166 0.0112 −0.0000 | 3.11 | 15.941 | 14 |
| 15 | Sn 33 | −0.0035 0.0111 0.0163 | 3.10 | 15.667 | 15 |
| 16 | Br 1 | −0.0166 −0.0112 −0.0000 | 0.89 | 5.322 | 15 |
| 17 | Br 1 | 0.0166 −0.0112 0.0000 | 0.29 | 1.129 | 12 |
| 18 | Br 1 | 0.0035 −0.0111 −0.0163 | 0.68 | 3.172 | 18 |
| 19 | Br 9 | −0.0166 −0.0112 −0.0000 | 0.85 | 4.107 | 15 |
| 20 | Br 9 | 0.0166 −0.0112 0.0000 | 0.82 | 4.109 | 18 |
| 21 | Br 9 | 0.0035 −0.0111 −0.0163 | 0.66 | 4.115 | 17 |
| 22 | Br 17 | −0.0166 −0.0112 −0.0000 | 0.46 | 2.390 | 12 |
| 23 | Br 17 | 0.0166 −0.0112 0.0000 | 1.20 | 6.763 | 14 |
| 24 | Br 17 | 0.0035 −0.0111 −0.0163 | 0.42 | 2.397 | 16 |
| 25 | Br 25 | −0.0166 −0.0112 −0.0000 | 2.45 | 11.010 | 14 |
| 26 | Br 25 | 0.0166 −0.0112 0.0000 | 0.44 | 3.083 | 14 |
| 27 | Br 25 | 0.0035 −0.0111 −0.0163 | 0.14 | 1.076 | 18 |
| 28 | Sn 33 | −0.0166 −0.0112 −0.0000 | 3.09 | 16.015 | 11 |
| 29 | Sn 33 | 0.0166 −0.0112 0.0000 | 3.10 | 15.157 | 10 |
| 30 | Sn 33 | 0.0035 −0.0111 −0.0163 | 3.20 | 15.838 | 13 |

## The run that the report quotes

```
DAV:   8    -0.642358368319E+03    0.89414E-04   -0.10080E-04   752   0.840E-02    0.756E-02
DAV:   9    -0.642358174960E+03    0.19336E-03   -0.10418E-04   728   0.184E-01    0.202E-02
DAV:  10    -0.642358116782E+03    0.58178E-04   -0.81452E-05   688   0.373E-02    0.860E-03
DAV:  11    -0.642358111224E+03    0.55576E-05   -0.31946E-06   336   0.151E-02    0.755E-03
DAV:  12    -0.642358103886E+03    0.73386E-05   -0.90903E-07   264   0.212E-02    0.379E-03
DAV:  13    -0.642358094705E+03    0.91805E-05   -0.14832E-06   264   0.146E-02    0.211E-03
DAV:  14    -0.642358094152E+03    0.55328E-06   -0.10851E-06   264   0.195E-02 
   1 F= -.64235809E+03 E0= -.64235809E+03  d E =-.735941E-13
```

```
  FREE ENERGIE OF THE ION-ELECTRON SYSTEM (eV)
  ---------------------------------------------------
  free  energy   TOTEN  =      -642.3580941519 eV

  energy  without entropy=     -642.3580941519  energy(sigma->0) =     -642.35809415
 POSITION                                       TOTAL-FORCE (eV/Angst)
 -----------------------------------------------------------------------------------
     -2.87251     14.44690      4.46485        -0.008573     -0.003472      0.003524
     -2.87251      7.53894      4.46485        -0.022950     -0.005570      0.015698
      1.79313     10.99292      0.59138         0.009406     -0.003776     -0.003661
      1.79313      4.08497      0.59138         0.007781     -0.002463     -0.001942
      0.71375     13.18493      5.64761         0.009979      0.003423     -0.000964
      0.71375      6.27697      5.64761         0.007716      0.003398     -0.004680
     -3.95189     16.63891      9.52108        -0.009048      0.003878      0.003846
     -3.95189      9.73095      9.52108        -0.006699      0.000965      0.001408
     -1.26201      3.98545      3.21304        -0.001438     -0.000452     -0.011953
     -1.26201     10.89341      3.21304         0.000019      0.000846     -0.009898
      0.18262      7.43943      1.84319        -0.000780     -0.000161      0.009302
      0.18262     14.34738      1.84319         0.002274     -0.000493      0.011883
     -0.89676      9.83046      6.89941         0.000711      0.000708      0.010142
     -0.89676     16.73842      6.89941         0.002655      0.000036      0.013047
     -2.34139      6.37649      8.26927        -0.074554      0.005777     -0.089934
     -2.34139     13.28444      8.26927        -0.000212     -0.000147     -0.010619
     -3.34845      6.31655      0.68032         0.003979     -0.009016      0.002212
      6.88663      6.31655      0.69540         0.003136     -0.006174      0.003083
      2.26907      9.77053      4.37591        -0.003449     -0.008847     -0.003082
     -7.96602      9.77053      4.36083        -0.002740     -0.009032     -0.000486
     -9.04540     14.40732      9.41706        -0.003318      0.009069     -0.002572
      1.18969     14.40732      9.43214        -0.001777      0.006523     -0.002463
      5.80725     10.95334      5.75163         0.011385      0.081624      0.020615
     -4.42783     10.95334      5.73655         0.004049      0.006581      0.000801
      5.35151      9.75602      1.95947         0.012725      0.001164     -0.004001
     -4.88358      9.75602      1.94439         0.011319      0.001928     -0.003226
     -6.43089      6.30204      3.09675        -0.010039      0.000919      0.005902
      3.80420      6.30204      3.11183        -0.011168      0.000908      0.002334
      2.72481     10.96785      8.16806        -0.009943     -0.001817      0.002463
     -7.51027     10.96785      8.15298        -0.010047     -0.001986      0.002702
     -5.96296     14.42183      7.00062         0.013761     -0.002787     -0.003499
      4.27212     14.42183      7.01570        -0.168950      0.100896      0.052271
     -3.90619      6.36947      6.35980         0.258779     -0.179679     -0.002668
     -3.88961     13.26623      6.35983        -0.004517      0.004739      0.002979
      0.65147      9.81226      8.80886         0.002030     -0.003031     -0.002095
      0.65147     16.72021      8.80886        -0.004585      0.003007     -0.004740
      1.73085      7.45764      3.75263         0.003154      0.000302      0.001668
      1.73085     14.36559      3.75263        -0.004179      0.002278     -0.009921
     -2.81023      4.00366      1.30360        -0.004715      0.002509      0.007227
     -2.81023     10.91162      1.30360        -0.001181     -0.002579     -0.000703
 -----------------------------------------------------------------------------------
    total drift:                               -0.000166      0.002666      0.000786
```

## Frequencies at the wave vectors that the supercell holds, in THz

(0.500, 0.500, 0.500): 0.35 0.35 0.64 0.64 0.84 0.84 0.85 0.85 0.94 0.94 0.97 0.97 1.04 1.04 1.12 1.12 1.31 1.31 1.32 1.32 1.43 1.43 1.52 1.52 1.86 1.86 2.00 2.00 2.01 2.01 2.19 2.19 2.43 2.43 2.47 2.47 2.49 2.49 2.62 2.62 2.63 2.63 2.70 2.70 6.38 6.38 6.38 6.38 7.93 7.93 7.97 7.97 8.11 8.11 8.13 8.13 8.31 8.31 8.39 8.39

Further known sources of error: the phonons' missing dipole–dipole term.
